# The study of self-trapping for F1-1: KRbAgSn3F9

Its other runs
| Program | Run | Functional | Cutoff or basis | Atoms | k-mesh | Energy (eV) | Levels round the gap (eV) |
| --- | --- | --- | --- | --- | --- | --- | --- |
| VASP | supercell | pbesol | 300 eV | 90 | one point | −422.24182 | −0.002 0.073 2.528 2.749 |
| VASP | supercell | r2scan+rvv10 | 420 eV | 90 | one point | −1057.04277 | 0.603 0.679 3.541 3.752 |
| VASP | supercell distorted for a carrier | pbesol | 300 eV | 90 | one point | −421.98520 | −0.026 0.524 2.533 2.784 |
| VASP | supercell distorted for a carrier | pbesol | 300 eV | 90 | one point | −421.99729 | −0.007 0.513 2.540 2.796 |
| VASP | supercell distorted for a carrier | pbesol | 300 eV | 90 | one point | −421.99081 | −0.017 0.520 2.535 2.790 |
| VASP | supercell distorted for a carrier | pbesol | 300 eV | 90 | one point | −421.97818 | −0.018 0.532 2.535 2.788 |
| VASP | supercell distorted for a carrier | pbesol | 300 eV | 90 | one point | −421.51998 | 0.107 0.981 2.420 2.743 |
| VASP | supercell distorted for a carrier | pbesol | 300 eV | 90 | one point | −421.93127 | −0.025 0.573 2.537 2.790 |
| VASP | supercell distorted for a carrier | pbesol | 300 eV | 90 | one point | −421.98139 | −0.017 0.528 2.538 2.792 |
| VASP | supercell distorted for a carrier | r2scan+rvv10 | 420 eV | 90 | one point | −1056.23311 | 0.570 1.746 3.475 3.781 |
| VASP | supercell distorted for a carrier | r2scan+rvv10 | 420 eV | 90 | one point | −1056.78369 | 0.575 1.149 3.550 3.788 |
| VASP | supercell | pbesol | 300 eV | 90 | one point | −422.23168 | −0.006 0.064 2.516 2.747 |
| VASP | supercell | pbesol | 300 eV | 90 | one point | −422.24088 | −0.003 0.071 2.521 2.742 |
